# Local structure and the atoms' vibrations: SbWS4F, polymorph S27

The nominal charges in SbWS4F are Sb +3, W +6, S -2 and F -1.

Local structure and the atoms' vibrations of polymorph S27: near contacts, from the learned potential's harmonic phonons
| Pair | Contacts in the primitive cell | Mean length (Å) | Static variance (Å²) | Thermal σ² at 20 K (Å²) | At 300 K | Range of lengths (Å) | Range of σ² at 300 K |
| --- | --- | --- | --- | --- | --- | --- | --- |
| Sb–F | 6 | 1.928 | 0.0001 | 0.0019 | 0.0023 | 1.917 to 1.948 | 0.0021 to 0.0026 |
| S–S | 6 | 2.072 | 0.0005 | 0.0023 | 0.0029 | 2.046 to 2.110 | 0.0026 to 0.0033 |
| Sb–S | 12 | 2.469 | 0.0008 | 0.0021 | 0.0036 | 2.418 to 2.504 | 0.0030 to 0.0043 |
| W–S | 36 | 2.401 | 0.0000 | 0.0017 | 0.0025 | 2.391 to 2.408 | 0.0024 to 0.0026 |

The atoms' vibrations in S27, where β is the reduced partition function ratio for a nominal isotope one unit heavier than the element's mean mass
| Element | Kinetic energy at 300 K (meV) | Mean force constant (N/m) | 1000 ln β per mass unit at 300 K | At 600 K |
| --- | --- | --- | --- | --- |
| F | 46.45 | 126 | 14.83 | 3.96 |
| S | 45.83 | 189 | 8.25 | 2.14 |
| Sb | 41.06 | 234 | 0.72 | 0.19 |
| W | 41.90 | 473 | 0.65 | 0.17 |

Limits and warnings
The motion is harmonic, so the peaks are symmetric. These values have no error bar of their own.
With the force constants interpolated between the supercell's own wave vectors, S27 has imaginary modes down to 0.14i THz, which are left out of any sum that meets them. At q = (1/11, −2/11, −1/11) in the conventional cell's reciprocal axes, interpolation gives 0.14i THz, and a supercell that holds that wave vector gives 0.29 THz. So that mode is an artefact of the interpolation.
For F in S27 51% of the rms force isn't harmonic at 300 K, so that element's motion is rough from there.
No separate long-range electric term is added to the phonons, so the splitting of longitudinal from transverse optical modes is missing at Γ and rough near it.

Wall time and hardware
The phonons, the pair distributions and the neutron spectra together, in the learned potential, for S27 (42 atoms in the cell): 19 s on one H100 and 20 CPU cores, both shared with up to five other calculations.
